# Phonons of ScH2 in DFT: Sc2Ti3Si3H30

Calculated with VASP (r²SCAN+rVV10) and phonopy.

## The displacements

| Run | Atom | Displacement (Å) | Energy above the undisplaced cell (meV) | Restoring force over displacement (eV/Å²) | Electronic steps |
| --- | --- | --- | --- | --- | --- |
| 1 | H 1 | 0.0000 0.0141 0.0141 | 1.08 | 4.683 | 9 |
| 2 | Sc 55 | 0.0000 0.0141 0.0141 | 2.06 | 10.119 | 9 |
| 3 | H 1 | 0.0000 −0.0141 −0.0141 | 1.08 | 4.688 | 11 |
| 4 | Sc 55 | 0.0000 −0.0141 −0.0141 | 2.06 | 10.045 | 9 |

## The run that the report quotes

```
DAV:   3    -0.613411692633E+03    0.40219E-02   -0.20639E-01 15768   0.244E+00    0.545E-01
DAV:   4    -0.613415987596E+03   -0.42950E-02   -0.41608E-02 15632   0.113E+00    0.278E-01
DAV:   5    -0.613416834147E+03   -0.84655E-03   -0.89848E-03 15384   0.587E-01    0.116E-01
DAV:   6    -0.613417124793E+03   -0.29065E-03   -0.14996E-03 16784   0.163E-01    0.313E-02
DAV:   7    -0.613417115075E+03    0.97177E-05   -0.37419E-04 15888   0.785E-02    0.126E-02
DAV:   8    -0.613417122855E+03   -0.77804E-05   -0.66928E-05 11920   0.335E-02    0.731E-03
DAV:   9    -0.613417125013E+03   -0.21574E-05   -0.17306E-05  9360   0.174E-02
   1 F= -.61341713E+03 E0= -.61338551E+03  d E =-.632285E-01
```

```
  FREE ENERGIE OF THE ION-ELECTRON SYSTEM (eV)
  ---------------------------------------------------
  free  energy   TOTEN  =      -613.41712501 eV

  energy  without entropy=     -613.35389650  energy(sigma->0) =     -613.38551076
 POSITION                                       TOTAL-FORCE (eV/Angst)
 -----------------------------------------------------------------------------------
      3.56425      3.56425      3.56425         0.014366      0.017856      0.017856
      3.56425      5.94042      5.94042         0.000088     -0.000103     -0.000103
      3.56425      8.31659      8.31659        -0.012541      0.016230      0.016230
      5.94042      3.56425      5.94042        -0.000206      0.000407      0.000164
      5.94042      5.94042      8.31659         0.000289      0.000128      0.000385
      5.94042      8.31659     10.69276         0.000047     -0.000106     -0.000096
      8.31659      3.56425      8.31659         0.000189      0.003398      0.003826
      8.31659      5.94042     10.69276        -0.001809      0.001728      0.001779
      8.31659      8.31659     13.06892         0.001863      0.001692      0.001679
      5.94042      5.94042      3.56425        -0.000206      0.000164      0.000407
      5.94042      8.31659      5.94042         0.000289      0.000385      0.000128
      5.94042     10.69276      8.31659         0.000047     -0.000096     -0.000106
      8.31659      5.94042      5.94042         0.000018      0.000396      0.000396
      8.31659      8.31659      8.31659        -0.000152     -0.000266     -0.000266
      8.31659     10.69276     10.69276         0.000246     -0.000287     -0.000287
     10.69276      5.94042      8.31659         0.001396      0.002338     -0.001397
     10.69276      8.31659     10.69276         0.000086     -0.000081     -0.000060
     10.69276     10.69276     13.06892        -0.001244     -0.001451      0.002324
      8.31659      8.31659      3.56425         0.000189      0.003826      0.003398
      8.31659     10.69276      5.94042        -0.001809      0.001779      0.001728
      8.31659     13.06892      8.31659         0.001863      0.001679      0.001692
     10.69276      8.31659      5.94042         0.001396     -0.001397      0.002338
     10.69276     10.69276      8.31659         0.000086     -0.000060     -0.000081
     10.69276     13.06892     10.69276        -0.001244      0.002324     -0.001451
     13.06892      8.31659      8.31659        -0.000558      0.000409      0.000409
     13.06892     10.69276     10.69276         0.000699      0.000418      0.000418
     13.06892     13.06892     13.06892         0.000097      0.000317      0.000317
      1.18808      1.18808      1.18808         0.012541      0.016230      0.016230
      1.18808      3.56425      3.56425        -0.014366      0.017856      0.017856
      1.18808      5.94042      5.94042        -0.000088     -0.000103     -0.000103
      3.56425      1.18808      3.56425        -0.000189      0.003826      0.003398
      3.56425      3.56425      5.94042         0.001809      0.001779      0.001728
      3.56425      5.94042      8.31659        -0.001863      0.001679      0.001692
      5.94042      1.18808      5.94042        -0.000289      0.000385      0.000128
      5.94042      3.56425      8.31659        -0.000047     -0.000096     -0.000106
      5.94042      5.94042     10.69276         0.000206      0.000164      0.000407
      3.56425      3.56425      1.18808        -0.000189      0.003398      0.003826
      3.56425      5.94042      3.56425         0.001809      0.001728      0.001779
      3.56425      8.31659      5.94042        -0.001863      0.001692      0.001679
      5.94042      3.56425      3.56425        -0.000699      0.000418      0.000418
      5.94042      5.94042      5.94042        -0.000097      0.000317      0.000317
      5.94042      8.31659      8.31659         0.000558      0.000409      0.000409
      8.31659      3.56425      5.94042         0.001244     -0.001451      0.002324
      8.31659      5.94042      8.31659        -0.001396      0.002338     -0.001397
      8.31659      8.31659     10.69276        -0.000086     -0.000081     -0.000060
      5.94042      5.94042      1.18808        -0.000289      0.000128      0.000385
      5.94042      8.31659      3.56425        -0.000047     -0.000106     -0.000096
      5.94042     10.69276      5.94042         0.000206      0.000407      0.000164
      8.31659      5.94042      3.56425         0.001244      0.002324     -0.001451
      8.31659      8.31659      5.94042        -0.001396     -0.001397      0.002338
      8.31659     10.69276      8.31659        -0.000086     -0.000060     -0.000081
     10.69276      5.94042      5.94042        -0.000018      0.000396      0.000396
     10.69276      8.31659      8.31659         0.000152     -0.000266     -0.000266
     10.69276     10.69276     10.69276        -0.000246     -0.000287     -0.000287
      2.37617      2.39031      2.39031        -0.000000     -0.143098     -0.143098
      2.37617      4.75234      4.75234        -0.000000      0.013190      0.013190
      2.37617      7.12850      7.12850        -0.000000      0.012516      0.012516
      4.75234      2.37617      4.75234         0.005031     -0.002145      0.007390
      4.75234      4.75234      7.12850        -0.000587     -0.001688     -0.001901
      4.75234      7.12850      9.50467        -0.005819      0.007482     -0.002556
      7.12850      2.37617      7.12850         0.005819     -0.002556      0.007482
      7.12850      4.75234      9.50467        -0.005031      0.007390     -0.002145
      7.12850      7.12850     11.88084         0.000587     -0.001901     -0.001688
      4.75234      4.75234      2.37617         0.005031      0.007390     -0.002145
      4.75234      7.12850      4.75234        -0.000587     -0.001901     -0.001688
      4.75234      9.50467      7.12850        -0.005819     -0.002556      0.007482
      7.12850      4.75234      4.75234        -0.001936      0.000124      0.000124
      7.12850      7.12850      7.12850         0.002045      0.000310      0.000310
      7.12850      9.50467      9.50467         0.000302      0.003284      0.003284
      9.50467      4.75234      7.12850        -0.000000      0.001787      0.002200
      9.50467      7.12850      9.50467         0.000000     -0.008707      0.003650
      9.50467      9.50467     11.88084         0.000000      0.002839     -0.008230
      7.12850      7.12850      2.37617         0.005819      0.007482     -0.002556
      7.12850      9.50467      4.75234        -0.005031     -0.002145      0.007390
      7.12850     11.88084      7.12850         0.000587     -0.001688     -0.001901
      9.50467      7.12850      4.75234        -0.000000      0.002200      0.001787
      9.50467      9.50467      7.12850         0.000000      0.003650     -0.008707
      9.50467     11.88084      9.50467         0.000000     -0.008230      0.002839
     11.88084      7.12850      7.12850        -0.002045      0.000310      0.000310
     11.88084      9.50467      9.50467        -0.000302      0.003284      0.003284
     11.88084     11.88084     11.88084         0.001936      0.000124      0.000124
 -----------------------------------------------------------------------------------
    total drift:                               -0.000000     -0.004942     -0.004942
```

## Frequencies at the wave vectors that the supercell holds, in THz

(−0.333, 0.000, 0.000): 4.75 4.75 7.06 30.93 30.93 32.88 34.69 35.30 35.30

(0.000, −0.333, 0.333): 5.77 7.00 8.40 30.19 31.58 32.72 33.79 34.43 37.36

(−0.333, 0.000, −0.333): 6.11 6.11 7.60 30.58 30.58 31.39 34.68 35.86 35.86
